# A pull to the peak of the stress for S1806: AlAsXeO5

Its self-consistent runs, the preliminary ones and those for corrections included. Energies and band edges depend on the cutoff and k-points, and different programs and functionals share no zero. A gap that is reported also takes in k-points off these meshes
| Program | Functional | Cutoff (eV) | Cell | Å³/atom | k-points | Energy (eV) | Band edges on its mesh (eV) | Pressure (GPa) | Largest force (eV/Å) |
| --- | --- | --- | --- | --- | --- | --- | --- | --- | --- |
| Our DFT code | r2scan+rvv10 | 500 | Al2As2Xe2O10 | 14.497 | 17 | −27308.56361 | 4.4922 6.7338 | 0.009 | 0.0093 |
| Our DFT code | r2scan+rvv10 | 500 | Al2As2Xe2O10 | 14.497 | 57 | −27308.56378 | 4.4902 6.7383 | 0.009 | 0.0092 |
| Our DFT code | r2scan+rvv10 | 500 | Al2As2Xe2O10 | 14.560 | 26 | −27308.55833 | 4.3952 6.6531 | −0.172 | 0.0007 |
| Our DFT code | r2scan+rvv10 | 500 | Al2As2Xe2O10 | 14.767 | 26 | −27308.54683 | 4.2464 6.4228 | −1.168 | 0.0004 |
| Our DFT code | r2scan+rvv10 | 500 | Al2As2Xe2O10 | 14.582 | 26 | −27308.54763 | 4.3763 6.6914 | 0.339 | 0.0009 |
| Our DFT code | r2scan+rvv10 | 500 | Al2As2Xe2O10 | 14.560 | 26 | −27308.54665 | 4.3765 6.6427 | −0.493 | 0.0014 |
| Our DFT code | r2scan+rvv10 | 500 | Al2As2Xe2O10 | 14.578 | 26 | −27308.56047 | 4.3947 6.6304 | −0.153 | 0.0012 |
| Our DFT code | r2scan+rvv10 | 500 | Al2As2Xe2O10 | 14.579 | 26 | −27308.56047 | 4.3943 6.6293 | −0.151 | 0.0005 |
| Our DFT code | r2scan+rvv10 | 500 | Al2As2Xe2O10 | 14.814 | 26 | −27308.51345 | 4.2040 6.3708 | −0.553 | 0.0022 |
| Our DFT code | r2scan+rvv10 | 500 | Al2As2Xe2O10 | 14.834 | 26 | −27308.51354 | 4.1909 6.3541 | −0.577 | 0.0005 |
| Our DFT code | r2scan+rvv10 | 500 | Al2As2Xe2O10 | 15.150 | 26 | −27308.37503 | 3.9608 6.0388 | −0.968 | 0.0005 |
| Our DFT code | r2scan+rvv10 | 500 | Al2As2Xe2O10 | 15.223 | 26 | −27308.37598 | 3.9105 5.9862 | −1.045 | 0.0012 |
| Our DFT code | r2scan+rvv10 | 500 | Al2As2Xe2O10 | 15.240 | 26 | −27308.37605 | 3.8992 5.9753 | −1.051 | 0.0005 |
| Our DFT code | r2scan+rvv10 | 500 | Al2As2Xe2O10 | 15.624 | 26 | −27308.16983 | 3.6603 5.6579 | −1.383 | 0.0048 |
| Our DFT code | r2scan+rvv10 | 500 | Al2As2Xe2O10 | 15.696 | 26 | −27308.17090 | 3.6114 5.6079 | −1.418 | 0.0056 |
| Our DFT code | r2scan+rvv10 | 500 | Al2As2Xe2O10 | 16.135 | 26 | −27307.91420 | 3.3450 5.3140 | −1.659 | 0.0081 |
| Our DFT code | r2scan+rvv10 | 500 | Al2As2Xe2O10 | 16.279 | 26 | −27307.91707 | 3.2527 5.2241 | −1.723 | 0.0029 |
| Our DFT code | r2scan+rvv10 | 500 | Al2As2Xe2O10 | 16.852 | 26 | −27307.63269 | 2.8895 4.9254 | −1.836 | 0.0048 |
| Our DFT code | r2scan+rvv10 | 500 | Al2As2Xe2O10 | 16.911 | 26 | −27307.63391 | 2.8539 4.8963 | −1.808 | 0.0089 |
| Our DFT code | r2scan+rvv10 | 500 | Al2As2Xe2O10 | 17.535 | 26 | −27307.34584 | 2.4344 4.6989 | −1.633 | 0.0098 |
| Our DFT code | r2scan+rvv10 | 500 | Al2As2Xe2O10 | 17.607 | 26 | −27307.34652 | 2.3889 4.6627 | −1.695 | 0.0102 |
| Our DFT code | r2scan+rvv10 | 500 | Al2As2Xe2O10 | 17.695 | 26 | −27307.34673 | 2.3335 4.6221 | −1.741 | 0.0037 |
| Our DFT code | r2scan+rvv10 | 500 | Al2As2Xe2O10 | 16.596 | 26 | −27307.77781 | 3.0561 5.0432 | −1.800 | 0.0067 |
